# A search under pressure: Yb5Tl3F24

DFT here is VASP in r²SCAN+rVV10.

YbF3 at 10 GPa, as DFT relaxed it:
Pnma; a 6.169, b 6.631, c 4.187, α 90.0, β 90.0, γ 90.0
Yb 4c 0.631 0.250 0.934
F 4c 0.981 0.250 0.081
F 8d 0.169 0.562 0.387
Yb has 9 F at 2.21–2.35 Å.

VASP's OSZICAR for YbF3 at 10 GPa, and the stress from its OUTCAR, to which the script adds a correction for the finite basis (the Pulay stress):
       N       E                     dE             d eps       ncg     rms          rms(c)
DAV:   1    -0.239207696944E+03   -0.23921E+03   -0.71012E-05 24950   0.133E-01    0.543E-02
DAV:   2    -0.239207698400E+03   -0.14566E-05   -0.14478E-05 19960   0.335E-02    0.370E-02
DAV:   3    -0.239207698780E+03   -0.37966E-06   -0.24657E-06 13150   0.135E-02    0.348E-02
DAV:   4    -0.239207699186E+03   -0.40547E-06   -0.11563E-06 10800   0.177E-02    0.166E-02
DAV:   5    -0.239207699553E+03   -0.36697E-06   -0.14267E-06 10800   0.108E-02
   1 F= -.23920770E+03 E0= -.23920770E+03  d E =-.814670E-34  mag=     4.0000
  in kB      91.10229    91.01204    92.02826     0.00000     0.00000     0.00000
  external pressure =       91.38 kB  Pullay stress =        0.00 kB

TlF3 at 10 GPa, as DFT relaxed it:
Pnma; a 6.102, b 6.744, c 4.313, α 90.0, β 90.0, γ 90.0
Tl 4c 0.129 0.250 0.945
F 8d 0.672 0.936 0.380
F 4c 0.023 0.750 0.592
Tl has 9 F at 2.20–2.50 Å.

VASP's OSZICAR for TlF3 at 10 GPa, and the stress from its OUTCAR, to which the script adds a correction for the finite basis (the Pulay stress):
       N       E                     dE             d eps       ncg     rms          rms(c)
DAV:   1    -0.276421951814E+03   -0.27642E+03   -0.34067E+00  9436   0.217E+01    0.141E+00
DAV:   2    -0.276422295965E+03   -0.34415E-03   -0.20489E-01 11048   0.406E+00    0.759E-01
DAV:   3    -0.276421461442E+03    0.83452E-03   -0.20971E-02 10648   0.140E+00    0.247E-01
DAV:   4    -0.276421468018E+03   -0.65764E-05   -0.14232E-03 12216   0.468E-01    0.817E-02
DAV:   5    -0.276421438199E+03    0.29820E-04   -0.19199E-04 10960   0.146E-01    0.231E-02
DAV:   6    -0.276421430258E+03    0.79404E-05   -0.10043E-05  6136   0.689E-02    0.108E-02
DAV:   7    -0.276421431705E+03   -0.14463E-05   -0.20600E-05  6592   0.358E-02
   1 F= -.27642143E+03 E0= -.27642143E+03  d E =-.609897E-57
  in kB      95.47571    95.30166    95.51193     0.00000     0.00000     0.00000
  external pressure =       95.43 kB  Pullay stress =        0.00 kB
